# Excerpts of the magnetic runs: Fe3Si4Se12F (part 2 of 4)

These runs are our DFT code's, and start from VASP's structure. Unless another functional is named they are based on r²SCAN, with a Hubbard U where the polymorph has one.

The nominal charges in Fe3Si4Se12F are Fe +3, Si +4, Se -2 and F -1.

The order that is called the lowest from here on, polymorph S2
uudddu in 100/010/001

Orders of polymorph S2 that are left out of that ranking and of the fit
supercell    spins         above parallel (meV a primitive cell)  why
100/010/001  ududud        42.696                                 A shell's filling changed, in it or in its cell's parallel start.
100/010/001  uuduuu        7.626                                  A shell's filling changed, in it or in its cell's parallel start.
101/010/002  uddduuduuudd  22.691                                 A shell's filling changed, in it or in its cell's parallel start.
101/010/002  uuduuddduddu  64.778                                 A shell's filling changed, in it or in its cell's parallel start.
100/010/001  uuudud        105.549                                A shell's filling changed, in it or in its cell's parallel start.
101/010/002  uudddudduuud  36.853                                 A shell's filling changed, in it or in its cell's parallel start.
101/010/002  udduddduuduu  53.326                                 A shell's filling changed, in it or in its cell's parallel start.
101/010/002  ududddduduuu  37.044                                 A shell's filling changed, in it or in its cell's parallel start.
101/010/002  uuuududdddud  39.757                                 A shell's filling changed, in it or in its cell's parallel start.
101/010/002  uudduddduudu  66.228                                 A shell's filling changed, in it or in its cell's parallel start.
100/011/002  uduudududdud  24.993                                 A shell's filling changed, in it or in its cell's parallel start.
100/011/002  uudduudduudd  9.593                                  A shell's filling changed, in it or in its cell's parallel start.
100/011/002  udddduduuuud  -53.900                                A shell's filling changed, in it or in its cell's parallel start.
101/011/002  uddduuduuudd  49.374                                 A shell's filling changed, in it or in its cell's parallel start.
101/011/002  uudduddduudu  59.716                                 A shell's filling changed, in it or in its cell's parallel start.
101/011/002  udddddduuuuu  56.791                                 A shell's filling changed, in it or in its cell's parallel start.

Heisenberg fit, E = −Σ J s·s′ over pairs of unit spins within 13.5 Å, polymorph S2: 16 orders, rms energy 71.599 meV, rms miss of an order that is left out 14.439 meV
pair   distance (Å)  pairs a cell  J (meV)         error (meV)
Fe–Fe  3.22–3.34     4             -6.883          2.686
Fe–Fe  3.57–3.57     6             0.379           0.771
Fe–Fe  4.09–4.11     4             -10.498         2.148
Fe–Fe  5.96–6.12     9             -1.991          2.417
Fe–Fe  6.19–6.36     2             -1.319          2.427
Fe–Fe  6.46–6.60     7             4.105           1.766
Fe–Fe  6.75–6.90     8             6.939           0.867
Fe–Fe  6.95–7.13     19            2.416           1.098
Fe–Fe  7.16–7.32     3             -1.761          1.192
Fe–Fe  7.36–7.39     2             not determined
Fe–Fe  7.93–7.98     4             not determined
Fe–Fe  8.23–8.41     4             not determined
Fe–Fe  8.44–8.59     8             not determined
Fe–Fe  8.66–8.72     2             not determined
Fe–Fe  8.93–9.01     2             not determined
Fe–Fe  9.14–9.33     9             not determined
Fe–Fe  9.35–9.52     16            not determined
Fe–Fe  9.59–9.65     7             not determined
Fe–Fe  9.90–10.08    4             not determined
Fe–Fe  10.70–10.83   7             not determined
Fe–Fe  10.90–11.08   10            not determined
Fe–Fe  11.17–11.28   5             not determined
Fe–Fe  11.64–11.84   6             not determined
Fe–Fe  11.85–11.85   2             not determined
Fe–Fe  12.06–12.24   13            not determined
Fe–Fe  12.26–12.41   10            not determined
Fe–Fe  12.47–12.65   9             not determined
Fe–Fe  12.69–12.82   18            not determined
Fe–Fe  13.01–13.16   10            not determined
Fe–Fe  13.42–13.49   2             not determined

Our DFT code, HSE06, polymorph S2, the lowest order, run in supercell 100/010/001
Crystal: 40 atoms, lattice volume = 995.833 Å³
Magnetization: 0.4136 μB (263.2068 up, 262.7932 down)
Absolute magnetization: 24.6995 μB (∫|ρ↑−ρ↓|, with the PAW one-centre terms)
E sigma→0 (E₀):  -164891.507659 eV

Our DFT code, HSE06, polymorph S2, a rival (uddddu in 100/010/001), run in supercell 100/010/001
Crystal: 40 atoms, lattice volume = 995.833 Å³
Magnetization: -7.5000 μB (259.2500 up, 266.7500 down)
Absolute magnetization: 24.7821 μB (∫|ρ↑−ρ↓|, with the PAW one-centre terms)
E sigma→0 (E₀):  -164891.418257 eV

That rival above the lowest order, polymorph S2. It is the closest among the orders that fit one supercell with the lowest, kept their moments before the hybrid and differ from it in the fitted pairs' alignments. The hybrid's difference is rounded to a hundredth of a meV
functional  meV a primitive cell
r²SCAN+U    48.002
HSE06       89.400
a hybrid run here has next to no gap, so its net moment needn't follow its count of spins, and the difference can include a change of band filling

Classical Monte Carlo on the fitted couplings, without anisotropy, polymorph S2. Those that aren't determined keep the damped fit's own values. The order parameter m is the root of the spins' share in their strongest wavevector, and the other columns are the largest cell's. χ is from the net moment's mean square with nothing subtracted, so in a cell with a net moment it grows with the cell
T (K)  m, 576 spins  m, 768 spins  m, 4608 spins  C (k_B a spin)  χ (μB/T a spin)  net moment / saturation  wavevector
17.5   0.785         0.745         0.743          1.06            0.0209           0.005                    0 0 0.5
21.6   0.721         0.870         0.771          0.91            0.0209           0.005                    0 0 0.5
28.7   0.790         0.765         0.781          1.01            0.0208           0.006                    0 0 0.25
38     0.739         0.753         0.684          0.97            0.019            0.007                    0 0 0.25
50     0.729         0.729         0.617          1.14            0.0205           0.008                    0 0 0.25
62.4   0.663         0.646         0.584          1.11            0.0184           0.009                    0 0 0.25
77.2   0.633         0.596         0.537          1.23            0.0167           0.009                    0 0 0.25
102    0.514         0.487         0.410          1.28            0.0229           0.012                    0 0 0.25
136    0.303         0.277         0.157          1.20            0.0228           0.014                    0 0 0.25
168    0.213         0.190         0.094          0.52            0.019            0.014                    0 0 0.25
223    0.192         0.168         0.077          0.22            0.0148           0.014                    0 0 0.25

Peaks in that Monte Carlo, polymorph S2
spins  peak of m's variance (K)  maximum of smoothed C (K)  its height (k_B a spin)
576    17.34                     110                        1.49
768    30.05                     127                        1.49
4608   56.19                     118                        1.70
peak of m's variance for 8 sets of couplings drawn from the fit's errors, each cooled through half as many temperatures, 576 spins (K): 26.5, 18.64, 19.26, 28.51, 14.51, 32.78, 26.72, 18.59
their standard deviation (K): 6.28
m at the lowest temperature (2 K), from the smallest cell to the largest: 0.883, 0.973, 0.877
the largest cell's strongest wavevector at the 32 temperatures below the peak: 0 0 0.25 at 21; 0 0 0.5 at 8; 0 0 0 at 3
its highest m there: 0.942
changes of that wavevector where m > 0.7: 13.16–14.12 K, [0.0, 0.0, 0.25] to [0.0, 0.0, 0.0]; 14.12–16.27 K, [0.0, 0.0, 0.0] to [0.0, 0.0, 0.5]; 23.18–26.7 K, [0.0, 0.0, 0.5] to [0.0, 0.0, 0.25]

The lowest order after its own relaxation in r²SCAN+U+D4, polymorph S2
state         atoms  volume (Å³ an atom)  space group  E (eV)         gap (eV)  moments (μB)
lowest order  40     24.857               P1           -165134.62334  0.0       Fe +3.50,+3.57,-3.68,-3.48,-3.57,+3.68 Se |m| 0.00 to 0.24



Our DFT code, the lowest of the runs with spin–orbit coupling, polymorph S2. Fully relativistic potentials give this energy a zero of its own.
  R²SCAN+U gives a shell that isn't half full too little orbital moment, in an f shell by several times, so its orbital and total
  moments here are unreliable
Magnetization: |M| = 0.3943 μB,  M = (+0.0004, +0.0130, +0.3941) μB
E sigma→0 (E₀):  -165041.324870 eV
--- Hubbard shell moments (per corrected site; Tr N in electrons; μ in μ_B) ---
  shell 0 (Fe): Tr N=6.0828  μ_S=(+0.0001, +0.0002, +3.8811)  μ_L=(+0.0017, +0.0071, +0.0799)  μ=(+0.0018, +0.0073, +3.9610)
  shell 1 (Fe): Tr N=6.2794  μ_S=(-0.0003, -0.0000, +3.6539)  μ_L=(-0.0074, -0.0057, +0.0580)  μ=(-0.0077, -0.0057, +3.7119)
  shell 2 (Fe): Tr N=6.1368  μ_S=(+0.0003, -0.0002, -3.7441)  μ_L=(-0.0008, +0.0018, -0.0712)  μ=(-0.0005, +0.0017, -3.8153)
  shell 3 (Fe): Tr N=6.2959  μ_S=(+0.0004, -0.0001, -3.5881)  μ_L=(+0.0071, -0.0017, -0.0567)  μ=(+0.0075, -0.0018, -3.6448)
  shell 4 (Fe): Tr N=6.2677  μ_S=(+0.0009, -0.0008, -3.6635)  μ_L=(+0.0096, +0.0014, -0.0568)  μ=(+0.0105, +0.0007, -3.7203)
  (the other shells' lines are left out)

On the structure relaxed in HSE06+D4, polymorph S2 (40 atoms, P1, 23.617 Å³ an atom). The gaps are between the points of a coarse k-mesh, and so are upper limits
method and order          E (eV)         gap (eV)  net moment (μB)  moments (μB)
HSE06+D4, lowest order    -164903.2554   0.0       -0.0             Fe +3.36,+3.42,-3.51,-3.39,-3.42,+3.52 Se |m| 0.00 to 0.14
HSE06+D4, parallel spins  -164902.70489  0.0       22.0             Fe +3.51,+3.43,+3.51,+3.52,+3.42,+3.52

The lowest order's own cell after that relaxation, and its moments over 0.3 μB, polymorph S2
a =   3.5431  -0.0049  -0.0002  (Å; length 3.543)
b =  -0.0103  11.9578   0.0626  (Å; length 11.958)
c =   0.0119   5.1393  22.3239  (Å; length 22.908)
element  fractional position   moment (μB)
Fe       0.1313 0.1785 0.6206  +3.36
Fe       0.1243 0.2431 0.3528  +3.42
Fe       0.6318 0.2347 0.5101  -3.51
Fe       0.1113 0.6808 0.6248  -3.39
Fe       0.1220 0.7425 0.3550  -3.42
Fe       0.6130 0.7353 0.5119  +3.52

Starting structure, polymorph S21, as r²SCAN+rVV10 relaxed it
atoms  volume (Å³ an atom)
20     24.039

Our DFT code, linear response in r²SCAN+U, polymorph S21, in a first state, with U in = Fe 4.0 eV, cell repeated 2×2×1
Crystal: 80 atoms, lattice volume = 1923.128 Å³
Fe (atom 5 and its equivalents): n₀ = 6.3525, χ₀ = -0.2426 eV⁻¹, χ = -0.1134 eV⁻¹, U = 4.694 eV
Fe (atom 6 and its equivalents): n₀ = 6.3115, χ₀ = -0.1531 eV⁻¹, χ = -0.0898 eV⁻¹, U = 4.595 eV
Fe (atom 7 and its equivalents): n₀ = 6.4102, χ₀ = -0.2721 eV⁻¹, χ = -0.1140 eV⁻¹, U = 5.097 eV

Our DFT code, linear response in r²SCAN+U, polymorph S21, in the lowest state of the search below, with U in = Fe 4.8 eV, cell repeated 2×2×1
Crystal: 80 atoms, lattice volume = 1923.128 Å³
Fe (atom 5 and its equivalents): n₀ = 6.3319, χ₀ = -0.1956 eV⁻¹, χ = -0.1033 eV⁻¹, U = 4.567 eV
Fe (atom 6 and its equivalents): n₀ = 6.2893, χ₀ = -0.1364 eV⁻¹, χ = -0.0852 eV⁻¹, U = 4.406 eV
Fe (atom 7 and its equivalents): n₀ = 6.3907, χ₀ = -0.2271 eV⁻¹, χ = -0.1058 eV⁻¹, U = 5.052 eV



Occupation-matrix control in r²SCAN+U, polymorph S21, Fe with 6 electrons: 9 of 9 starts converged (the shell has 5 high-spin fillings), and the lowest 9 are listed
start                         above lowest (eV an ion)  gap (eV)  moments (μB)
↑ z2 xz yz x2-y2 xy, ↓ xy     0.0000                    0.00      Fe |m| 3.24 to 3.48 Se |m| 0.00 to 0.23
↑ z2 xz yz x2-y2 xy, ↓ z2     0.0000                    0.00      Fe |m| 3.24 to 3.48 Se |m| 0.00 to 0.23
↑ z2 xz yz xy, ↓ xz xy        0.0000                    0.00      Fe |m| 3.24 to 3.48 Se |m| 0.00 to 0.23
↑ z2 xz yz x2-y2 xy, ↓ yz     0.0011                    0.00      Fe |m| 3.23 to 3.48 Se |m| 0.00 to 0.23
↑ z2 xz yz x2-y2 xy, ↓ xz     0.0011                    0.00      Fe |m| 3.23 to 3.48 Se |m| 0.00 to 0.23
↑ z2 xz yz x2-y2 xy, ↓ x2-y2  0.2770                    0.00      Fe |m| 3.47 to 3.67
↑ z2 xz yz xy, ↓ yz xy        0.3183                    0.00      Fe |m| 2.22 to 3.37 Se |m| 0.00 to 0.26
↑ xz yz xy, ↓ xz yz xy        0.7978                    0.00      Fe |m| 0.09 to 3.49
↑ z2 yz xy, ↓ z2 yz xy        0.8524                    0.00      Fe |m| 0.03 to 3.26 Se |m| 0.00 to 0.25

The routes to the ground state at that U, polymorph S21. Each is named for its start, which the run is free to leave. The fillings tried have the nominal charge's count of electrons, or one within an electron of it. Where none of them beat the state that the search began with, an element's lowest filling is that state's
route                          E (eV)         gap (eV)  moments (μB)
lowest of all                  -82563.79594   0.0       Fe +3.37,+3.48,+3.24 Se |m| 0.00 to 0.23
each element's lowest filling  -82563.79585   0.0       Fe +3.37,+3.48,+3.24 Se |m| 0.00 to 0.23
Our code's search              -82563.79594   0.0       Fe +3.37,+3.48,+3.24 Se |m| 0.00 to 0.23
U-ramping                      not converged            none

Unlike fillings after relaxation of the cell and atoms in r²SCAN+U+D4, polymorph S21. The spin orders are calculated on filling 3
state      atoms  volume (Å³ an atom)  space group  E (eV)        gap (eV)  moments (μB)
filling 1  20     25.189               Cm           -82566.87343  0.0       Fe +3.54,+3.59,+3.38 Se |m| 0.00 to 0.28
filling 2  20     25.109               P1           -82564.39507  0.0       Fe -0.04,+0.16,+3.66
filling 3  20     25.311               P1           -82566.9466   0.0       Fe +3.60,+3.59,+3.73

The same in HSE06+D4, polymorph S21
state      E (eV)        gap (eV)  moments (μB)
filling 3  -82450.84948  0.0       Fe +3.54,+3.50,+3.66 Se |m| 0.00 to 0.14
filling 1  -82450.49335  0.0       Fe +3.47,+3.49,+3.27 Se |m| 0.00 to 0.15
filling 2  -82448.2473   0.0       Fe -0.03,+0.18,+3.60 Se |m| 0.00 to 0.17

The primitive cell to which the supercells and wavevectors below refer, and its spins, polymorph S21
a =   3.5461  -0.0155   0.0032  (Å; length 3.546)
b =  -0.0266   6.1161  -0.0240  (Å; length 6.116)
c =   1.7840   1.1586  23.3384  (Å; length 23.435)
element  fractional position   moment (μB)
Fe       0.2665 0.0075 0.3741  +3.60
Fe       0.1309 0.8872 0.6427  +3.59
Fe       0.7099 0.0247 0.4891  +3.73


The order that is called the lowest from here on, polymorph S21
uudddu in 100/011/002

Orders of polymorph S21 that are left out of that ranking and of the fit
supercell    spins      above parallel (meV a primitive cell)  why
100/011/002  ududud     -1.350                                 A shell's filling changed, in it or in its cell's parallel start.
100/011/003  uuuududud  29.549                                 A shell's filling changed, in it or in its cell's parallel start.


Our DFT code, HSE06, polymorph S21, the lowest order, run in supercell 100/011/002
Crystal: 40 atoms, lattice volume = 1012.448 Å³
Magnetization: 0.2668 μB (263.1334 up, 262.8666 down)
Absolute magnetization: 24.9751 μB (∫|ρ↑−ρ↓|, with the PAW one-centre terms)
E sigma→0 (E₀):  -164891.026649 eV

Our DFT code, HSE06, polymorph S21, a rival (udd in 100/010/001), run in supercell 100/011/002
Crystal: 40 atoms, lattice volume = 1012.448 Å³
Magnetization: -7.3034 μB (259.3483 up, 266.6517 down)
Absolute magnetization: 25.0207 μB (∫|ρ↑−ρ↓|, with the PAW one-centre terms)
E sigma→0 (E₀):  -164890.881385 eV


No Monte Carlo for polymorph S21, as the fit doesn't determine the couplings: it misses an order that is left out by over two fifths of the rms energy
range of the orders' energies, a spin, over k_B (K): 699

The lowest order after its own relaxation in r²SCAN+U+D4, polymorph S21. A supercell has its own k-mesh, so this energy doesn't compare with the primitive cell's
state         atoms  volume (Å³ an atom)  space group  E (eV)         gap (eV)  moments (μB)
lowest order  40     25.275               P1           -165134.06548  0.0       Fe +3.53,+3.57,-3.69,-3.53,-3.57,+3.69 Se |m| 0.00 to 0.21



Our DFT code, the lowest of the runs with spin–orbit coupling, polymorph S21. Fully relativistic potentials give this energy a zero of its own.
  R²SCAN+U gives a shell that isn't half full too little orbital moment, in an f shell by several times, so its orbital and total
  moments here are unreliable
Magnetization: |M| = 1.5427 μB,  M = (+1.0534, -0.0449, -1.1261) μB
E sigma→0 (E₀):  -165041.242545 eV
--- Hubbard shell moments (per corrected site; Tr N in electrons; μ in μ_B) ---
  shell 0 (Fe): Tr N=6.2123  μ_S=(+2.4357, +0.0341, -2.8182)  μ_L=(+0.0468, +0.0096, -0.0657)  μ=(+2.4825, +0.0436, -2.8839)
  shell 1 (Fe): Tr N=6.2664  μ_S=(+2.3991, +0.0335, -2.7754)  μ_L=(+0.0294, +0.0044, -0.0348)  μ=(+2.4286, +0.0378, -2.8102)
  shell 2 (Fe): Tr N=6.3383  μ_S=(-2.2742, -0.0315, +2.6317)  μ_L=(-0.0192, +0.0111, +0.0521)  μ=(-2.2934, -0.0204, +2.6838)
  shell 3 (Fe): Tr N=6.2679  μ_S=(-2.3937, -0.0335, +2.7699)  μ_L=(-0.0267, +0.0100, +0.0415)  μ=(-2.4204, -0.0235, +2.8114)
  shell 4 (Fe): Tr N=6.2751  μ_S=(-2.3935, -0.0332, +2.7693)  μ_L=(-0.0312, -0.0030, +0.0330)  μ=(-2.4247, -0.0362, +2.8022)
  (the other shells' lines are left out)

On the structure relaxed in HSE06+D4, polymorph S21 (40 atoms, P1, 24.042 Å³ an atom). The gaps are between the points of a coarse k-mesh, and so are upper limits
method and order          E (eV)         gap (eV)  net moment (μB)  moments (μB)
HSE06+D4, lowest order    -164902.53991  0.0       0.0              Fe +3.29,+3.42,-3.57,-3.29,-3.42,+3.57 Se |m| 0.00 to 0.16
HSE06+D4, parallel spins  -164902.02577  0.0       23.33            Fe +3.50,+3.42,+3.56,+3.51,+3.42,+3.56 Se |m| 0.00 to 0.20

The lowest order's own cell after that relaxation, and its moments over 0.3 μB, polymorph S21
a =  -3.5167   0.0109   0.0044  (Å; length 3.517)
b =  -0.0377  11.9961   0.0224  (Å; length 11.996)
c =   1.7768   4.7167 -22.7897  (Å; length 23.340)
element  fractional position   moment (μB)
Fe       0.3700 0.6919 0.6183  +3.29
Fe       0.2315 0.7678 0.3576  +3.42
Fe       0.8102 0.7514 0.5101  -3.56
Fe       0.3698 0.1919 0.6183  -3.29
Fe       0.2315 0.2678 0.3576  -3.42
Fe       0.8101 0.2515 0.5101  +3.57

Starting structure, polymorph S24, from a relaxation in r²SCAN+rVV10 that didn't meet its tolerances
atoms  volume (Å³ an atom)
60     23.789

Our DFT code, linear response in r²SCAN+U, polymorph S24, in a first state, with U in = Fe 4.0 eV, cell repeated 1×1×1
Crystal: 60 atoms, lattice volume = 1427.369 Å³
Fe (atom 15 and its equivalents): n₀ = 6.3794, χ₀ = -0.2147 eV⁻¹, χ = -0.1017 eV⁻¹, U = 5.167 eV
Fe (atom 16 and its equivalents): n₀ = 6.1375, χ₀ = -0.3983 eV⁻¹, χ = -0.1507 eV⁻¹, U = 4.112 eV
Fe (atom 17 and its equivalents): n₀ = 6.4146, χ₀ = -0.2561 eV⁻¹, χ = -0.1100 eV⁻¹, U = 5.166 eV
Fe (atom 18 and its equivalents): n₀ = 6.3438, χ₀ = -0.2637 eV⁻¹, χ = -0.1181 eV⁻¹, U = 4.622 eV
Fe (atom 19 and its equivalents): n₀ = 6.1096, χ₀ = -0.3895 eV⁻¹, χ = -0.1493 eV⁻¹, U = 4.130 eV
Fe (atom 20 and its equivalents): n₀ = 6.3211, χ₀ = -0.4268 eV⁻¹, χ = -0.1467 eV⁻¹, U = 4.445 eV
Fe (atom 21 and its equivalents): n₀ = 6.3905, χ₀ = -0.2519 eV⁻¹, χ = -0.1108 eV⁻¹, U = 5.026 eV
Fe (atom 22 and its equivalents): n₀ = 6.3090, χ₀ = -0.1456 eV⁻¹, χ = -0.0885 eV⁻¹, U = 4.420 eV
(the other sites' lines are left out, though they count in each element's mean)

Our DFT code, linear response in r²SCAN+U, polymorph S24, in the lowest state of the search below, with U in = Fe 4.7 eV, cell repeated 1×1×1
Crystal: 60 atoms, lattice volume = 1427.369 Å³
Fe (atom 15 and its equivalents): n₀ = 6.3778, χ₀ = -0.2011 eV⁻¹, χ = -0.0997 eV⁻¹, U = 5.046 eV
Fe (atom 16 and its equivalents): n₀ = 6.2892, χ₀ = -0.1476 eV⁻¹, χ = -0.0887 eV⁻¹, U = 4.499 eV
Fe (atom 17 and its equivalents): n₀ = 6.4108, χ₀ = -0.2232 eV⁻¹, χ = -0.1031 eV⁻¹, U = 5.218 eV
Fe (atom 18 and its equivalents): n₀ = 6.3409, χ₀ = -0.1758 eV⁻¹, χ = -0.0953 eV⁻¹, U = 4.801 eV
Fe (atom 19 and its equivalents): n₀ = 6.2915, χ₀ = -0.1519 eV⁻¹, χ = -0.0899 eV⁻¹, U = 4.533 eV
Fe (atom 20 and its equivalents): n₀ = 6.4031, χ₀ = -0.2216 eV⁻¹, χ = -0.1035 eV⁻¹, U = 5.148 eV
Fe (atom 21 and its equivalents): n₀ = 6.3828, χ₀ = -0.2021 eV⁻¹, χ = -0.0998 eV⁻¹, U = 5.066 eV
Fe (atom 22 and its equivalents): n₀ = 6.2935, χ₀ = -0.1516 eV⁻¹, χ = -0.0892 eV⁻¹, U = 4.606 eV
(the other sites' lines are left out, though they count in each element's mean)



Occupation-matrix control in r²SCAN+U, polymorph S24, Fe with 6 electrons on six of the cell's nine Fe ions, over which the whole cell's energy is shared, while the others start as they last ended: 9 of 9 starts converged (the shell has 5 high-spin fillings), and the lowest 9 are listed
start                         above lowest (eV an ion)  gap (eV)  moments (μB)
↑ z2 xz yz x2-y2 xy, ↓ xy     0.0000                    0.00      Fe |m| 3.20 to 3.80 Se |m| 0.00 to 0.24
↑ z2 xz yz x2-y2 xy, ↓ yz     0.0231                    0.00      Fe |m| 3.26 to 3.79 Se |m| 0.00 to 0.12
↑ z2 xz yz x2-y2 xy, ↓ z2     0.0231                    0.00      Fe |m| 3.26 to 3.79 Se |m| 0.00 to 0.12
↑ z2 xz yz x2-y2 xy, ↓ xz     0.0312                    0.00      Fe |m| 3.23 to 3.80 Se |m| 0.00 to 0.13
↑ z2 xz yz x2-y2 xy, ↓ x2-y2  0.1337                    0.00      Fe |m| 3.46 to 3.81 Se |m| 0.00 to 0.22
↑ z2 xz yz xy, ↓ xz xy        0.1692                    0.00      Fe |m| 2.18 to 3.79 Se |m| 0.00 to 0.31
↑ z2 xz yz xy, ↓ yz xy        0.3308                    0.00      Fe |m| 2.13 to 3.78 Se |m| 0.00 to 0.32
↑ xz yz xy, ↓ xz yz xy        0.9412                    0.00      Fe |m| 0.00 to 3.78 Se |m| 0.00 to 0.12
↑ z2 yz xy, ↓ z2 yz xy        1.1302                    0.00      Fe |m| 0.01 to 3.77 Se |m| 0.00 to 0.13

Occupation-matrix control in r²SCAN+U, polymorph S24, Fe with 5 electrons on three of the cell's nine Fe ions, over which the whole cell's energy is shared, while the others start as they last ended: 5 of 5 starts converged (the shell has 1 high-spin filling), and the lowest 5 are listed
start                        above lowest (eV an ion)  gap (eV)  moments (μB)
↑ z2 xz yz xy, ↓ xy          0.0000                    0.00      Fe |m| 3.15 to 3.50 Se |m| 0.00 to 0.26
↑ z2 xz yz xy, ↓ yz          0.0000                    0.00      Fe |m| 3.15 to 3.50 Se |m| 0.00 to 0.26
↑ xz yz xy, ↓ yz xy          0.0000                    0.00      Fe |m| 3.15 to 3.50 Se |m| 0.00 to 0.26
↑ xz yz xy, ↓ xz xy          0.0000                    0.00      Fe |m| 3.15 to 3.50 Se |m| 0.00 to 0.26
↑ z2 xz yz x2-y2 xy, ↓ none  0.1549                    0.00      Fe |m| 3.26 to 3.79 Se |m| 0.00 to 0.12

The routes to the ground state at that U, polymorph S24. Each is named for its start, which the run is free to leave. The fillings tried have the nominal charge's count of electrons, or one within an electron of it. Where none of them beat the state that the search began with, an element's lowest filling is that state's
route                          E (eV)         gap (eV)  moments (μB)
lowest of all                  -247691.75144  0.0       Fe |m| 3.15 to 3.50 Se |m| 0.00 to 0.26
each element's lowest filling  -247691.65927  0.0       Fe |m| 3.14 to 3.50 Se |m| 0.00 to 0.27
Our code's search              -247691.67348  0.0       Fe |m| 3.19 to 3.50 Se |m| 0.00 to 0.20
U-ramping                      not converged            none

Unlike fillings after relaxation of the cell and atoms in r²SCAN+U+D4, polymorph S24. The spin orders are calculated on filling 3
state      atoms  volume (Å³ an atom)  space group  E (eV)         gap (eV)  moments (μB)
filling 1  60     24.833               P1           -247700.92499  0.0       Fe |m| 3.36 to 3.56 Se |m| 0.00 to 0.32
filling 2  60     24.827               P1           -247700.92493  0.0       Fe |m| 3.36 to 3.56 Se |m| 0.00 to 0.32
filling 3  60     24.781               P1           -247700.8556   0.0       Fe |m| 3.40 to 3.83 Se |m| 0.00 to 0.23

The same in HSE06+D4, polymorph S24
state      E (eV)         gap (eV)  moments (μB)
filling 1  -247353.1735   0.0       Fe |m| 3.23 to 3.48 Se |m| 0.00 to 0.27
filling 3  -247353.94332  0.0       Fe |m| 3.27 to 3.86 Se |m| 0.00 to 0.18

The primitive cell to which the supercells and wavevectors below refer, and its spins, polymorph S24
a =   6.9852   0.0284  -0.0678  (Å; length 6.986)
b =  -1.8765   9.2485   0.0157  (Å; length 9.437)
c =  -1.4279  -4.1136  23.0117  (Å; length 23.420)
element  fractional position   moment (μB)
Fe       0.1381 0.1547 0.3665  +3.56
Fe       0.1590 0.3127 0.6456  +3.60
Fe       0.3399 0.3845 0.4912  +3.70
Fe       0.4672 0.4916 0.3676  +3.53
Fe       0.4995 0.6433 0.6463  +3.83
Fe       0.6549 0.7228 0.4966  +3.40
Fe       0.7943 0.8197 0.3710  +3.49
Fe       0.8329 0.9827 0.6454  +3.59
Fe       0.9990 0.0431 0.4894  +3.70

Collinear spin orders in r²SCAN+U, polymorph S24: the lowest 14 of 25, each against parallel spins in its own supercell (rows of the matrix on the primitive cell)
supercell    spins               above parallel (meV a primitive cell)  gap (eV)
100/010/001  uduuduudu           -26.208                                0.00
100/010/002  ddddddddduduuduudu  -12.938                                0.00
100/010/001  uduuddudu           38.174                                 0.00
100/010/001  uduuddddd           60.925                                 0.00
100/010/001  uduuuudud           79.865                                 0.00
100/010/001  uudduduuu           87.055                                 0.00
100/010/001  ududdduud           91.151                                 0.00
100/010/001  udddududu           132.418                                0.00
100/010/001  uuuuuuddd           140.333                                0.00
100/011/002  ududududududududuu  141.396                                0.00
100/010/001  uuddudddd           142.337                                0.00
100/010/001  uuduuduud           143.660                                0.00
100/010/001  uudduuudu           148.159                                0.00
100/010/001  uudududud           156.417                                0.00

The order that is called the lowest from here on, polymorph S24
uduuduudu in 100/010/001

Orders of polymorph S24 that are left out of that ranking and of the fit
supercell    spins               above parallel (meV a primitive cell)  why
100/010/001  udddudduu           209.252                                A shell's filling changed, in it or in its cell's parallel start.
100/010/001  uuudduudd           163.906                                A shell's filling changed, in it or in its cell's parallel start.
100/010/001  udddduuuu           187.461                                A shell's filling changed, in it or in its cell's parallel start.
100/010/001  uududdudu           187.668                                A shell's filling changed, in it or in its cell's parallel start.
100/010/001  uuddduduu           269.449                                A shell's filling changed, in it or in its cell's parallel start.
100/011/002  dduuuuddduuudduuud  138.242                                A shell's filling changed, in it or in its cell's parallel start.
100/011/002  ududdddduduuuuuuud  174.208                                A shell's filling changed, in it or in its cell's parallel start.
110/020/001  duudduuuuudduudddd  137.071                                A shell's filling changed, in it or in its cell's parallel start.

Heisenberg fit, E = −Σ J s·s′ over pairs of unit spins within 13.5 Å, polymorph S24: 25 orders, rms energy 153.181 meV, rms miss of an order that is left out 60.423 meV
pair   distance (Å)  pairs a cell  J (meV)         error (meV)
Fe–Fe  3.25–3.44     6             11.353          3.198
Fe–Fe  3.46–3.61     9             6.247           2.384
Fe–Fe  3.89–4.06     6             0.719           2.868
Fe–Fe  5.89–6.06     8             not determined
Fe–Fe  6.11–6.25     7             not determined
Fe–Fe  6.32–6.46     9             not determined
Fe–Fe  6.75–6.95     13            not determined
Fe–Fe  6.98–7.17     30            not determined
Fe–Fe  7.25–7.36     8             not determined
Fe–Fe  7.53–7.71     3             not determined
Fe–Fe  7.76–7.79     3             not determined
Fe–Fe  8.37–8.54     12            not determined
Fe–Fe  8.57–8.70     8             not determined
Fe–Fe  8.83–8.97     2             not determined
Fe–Fe  9.05–9.24     17            not determined
Fe–Fe  9.26–9.44     22            not determined
Fe–Fe  9.46–9.62     11            not determined
Fe–Fe  9.79–9.98     5             not determined
Fe–Fe  10.03–10.03   1             not determined
Fe–Fe  10.59–10.59   9             not determined
Fe–Fe  10.88–11.08   14            not determined
Fe–Fe  11.09–11.22   8             not determined
Fe–Fe  11.29–11.49   5             not determined
Fe–Fe  11.51–11.67   5             not determined
Fe–Fe  11.71–11.78   4             not determined
Fe–Fe  12.02–12.22   15            not determined
Fe–Fe  12.25–12.44   25            not determined
Fe–Fe  12.51–12.71   20            not determined
Fe–Fe  12.73–12.91   21            not determined
Fe–Fe  13.14–13.34   10            not determined
Fe–Fe  13.36–13.46   10            not determined

Our DFT code, HSE06, polymorph S24, the lowest order, run in supercell 100/010/002
Crystal: 120 atoms, lattice volume = 2973.746 Å³
Magnetization: 16.0000 μB (797.0000 up, 781.0000 down)
Absolute magnetization: 73.5625 μB (∫|ρ↑−ρ↓|, with the PAW one-centre terms)
E sigma→0 (E₀):  -494672.435802 eV

Our DFT code, HSE06, polymorph S24, a rival (ddddddddduduuduudu in 100/010/002), run in supercell 100/010/002
Crystal: 120 atoms, lattice volume = 2973.746 Å³
Magnetization: -25.0000 μB (776.5000 up, 801.5000 down)
Absolute magnetization: 73.3503 μB (∫|ρ↑−ρ↓|, with the PAW one-centre terms)
E sigma→0 (E₀):  -494672.259234 eV


Classical Monte Carlo on the fitted couplings, without anisotropy, polymorph S24. Those that aren't determined keep the damped fit's own values. The order parameter m is the root of the spins' share in their strongest wavevector, and the other columns are the largest cell's. χ is from the net moment's mean square with nothing subtracted, so in a cell with a net moment it grows with the cell
T (K)  m, 432 spins  m, 864 spins  m, 4320 spins  C (k_B a spin)  χ (μB/T a spin)  net moment / saturation  wavevector
3.37   0.735         0.917         0.668          1.19            409              0.331                    0 0 0.25
4.47   0.928         0.759         0.663          0.83            279              0.314                    0 0 0.25
5.53   0.828         0.739         0.791          1.11            304              0.364                    0 0 0.25
7.33   0.871         0.904         0.791          1.07            148              0.290                    0 0 0.25
9.73   0.797         0.913         0.733          1.14            360              0.526                    0 0 0.25
12     0.835         0.886         0.608          1.06            191              0.428                    0 0 0.25
16     0.774         0.761         0.716          1.00            35.9             0.209                    0 0 0.5
20     0.690         0.667         0.575          1.09            138              0.467                    0 0 0.25
26.2   0.662         0.620         0.607          1.15            48.6             0.302                    0 0 0.25
34.8   0.663         0.653         0.553          1.44            21.4             0.239                    0 0 0.25
46.1   0.554         0.485         0.431          1.25            10.7             0.190                    0 0 0.25
57.1   0.434         0.397         0.287          1.34            4.05             0.129                    0 0 0.25
75.7   0.313         0.241         0.134          1.07            0.509            0.052                    0 0 0.25
93.6   0.272         0.211         0.107          0.69            0.247            0.039                    0.083 0.9 0

Peaks in that Monte Carlo, polymorph S24
spins  peak of m's variance (K)  maximum of smoothed C (K)  its height (k_B a spin)
432    8.93                      49.5                       1.27
864    14.1                      43                         1.31
4320   10.83                     43                         1.30
peak of m's variance for 8 sets of couplings drawn from the fit's errors, each cooled through half as many temperatures, 432 spins (K): 8.21, 14.37, 19.57, 4.68, 22.48, 17.68, 35.34, 21.33
their standard deviation (K): 9.42
m at the lowest temperature (2 K), from the smallest cell to the largest: 0.840, 0.789, 0.724
the largest cell's strongest wavevector at the 21 temperatures below the peak: 0 0 0.25 at 20; 0 0 0 at 1
its highest m there: 0.854
m stays large well above the peak of its variance, so that peak may lie below the temperature at which the order is lost

The lowest order after its own relaxation in r²SCAN+U+D4, polymorph S24
state         atoms  volume (Å³ an atom)  space group  E (eV)         gap (eV)  moments (μB)
lowest order  60     24.797               P1           -247700.91234  0.0       Fe |m| 3.38 to 3.80 Se |m| 0.00 to 0.25



Our DFT code, the lowest of the runs with spin–orbit coupling, polymorph S24. Fully relativistic potentials give this energy a zero of its own.
  R²SCAN+U gives a shell that isn't half full too little orbital moment, in an f shell by several times, so its orbital and total
  moments here are unreliable
Magnetization: |M| = 13.2503 μB,  M = (+9.3427, +9.3961, +0.0105) μB
E sigma→0 (E₀):  -247561.388026 eV
--- Hubbard shell moments (per corrected site; Tr N in electrons; μ in μ_B) ---
  shell 0 (Fe): Tr N=6.0650  μ_S=(+2.7562, +2.7564, -0.0006)  μ_L=(+0.0401, +0.0418, -0.0060)  μ=(+2.7963, +2.7982, -0.0066)
  shell 1 (Fe): Tr N=6.2695  μ_S=(-2.5962, -2.5949, +0.0010)  μ_L=(-0.0544, -0.0395, -0.0114)  μ=(-2.6506, -2.6344, -0.0104)
  shell 2 (Fe): Tr N=6.3252  μ_S=(+2.4675, +2.4687, +0.0010)  μ_L=(+0.0546, +0.0402, +0.0113)  μ=(+2.5221, +2.5089, +0.0123)
  shell 3 (Fe): Tr N=6.0780  μ_S=(+2.7448, +2.7447, +0.0001)  μ_L=(+0.0466, +0.0419, -0.0044)  μ=(+2.7914, +2.7866, -0.0044)
  shell 4 (Fe): Tr N=6.2865  μ_S=(-2.5613, -2.5605, -0.0002)  μ_L=(-0.0565, -0.0448, -0.0117)  μ=(-2.6179, -2.6052, -0.0119)
  (the other shells' lines are left out)

The calculations on polymorph S24 stopped here
The hybrid's relaxation didn't end.

Starting structure, polymorph S28, from a relaxation in r²SCAN+rVV10 that didn't meet its tolerances
atoms  volume (Å³ an atom)
40     24.542

Our DFT code, linear response in r²SCAN+U, polymorph S28, in a first state, with U in = Fe 4.0 eV, cell repeated 2×1×1
Crystal: 80 atoms, lattice volume = 1963.345 Å³
Fe (atom 10 and its equivalents): n₀ = 6.3255, χ₀ = -0.1307 eV⁻¹, χ = -0.0850 eV⁻¹, U = 4.116 eV
Fe (atom 11 and its equivalents): n₀ = 6.3138, χ₀ = -0.1393 eV⁻¹, χ = -0.0884 eV⁻¹, U = 4.132 eV
Fe (atom 12 and its equivalents): n₀ = 6.3124, χ₀ = -0.1247 eV⁻¹, χ = -0.0816 eV⁻¹, U = 4.232 eV
Fe (atom 13 and its equivalents): n₀ = 6.3150, χ₀ = -0.1264 eV⁻¹, χ = -0.0831 eV⁻¹, U = 4.115 eV
Fe (atom 14 and its equivalents): n₀ = 6.3177, χ₀ = -0.1493 eV⁻¹, χ = -0.0906 eV⁻¹, U = 4.344 eV
Fe (atom 15 and its equivalents): n₀ = 6.3093, χ₀ = -0.1209 eV⁻¹, χ = -0.0812 eV⁻¹, U = 4.043 eV

Our DFT code, linear response in r²SCAN+U, polymorph S28, in the lowest state of the search below, with U in = Fe 4.16 eV, cell repeated 2×1×1
Crystal: 80 atoms, lattice volume = 1963.345 Å³
Fe (atom 10 and its equivalents): n₀ = 6.3193, χ₀ = -0.1271 eV⁻¹, χ = -0.0836 eV⁻¹, U = 4.093 eV
Fe (atom 11 and its equivalents): n₀ = 6.3083, χ₀ = -0.1352 eV⁻¹, χ = -0.0869 eV⁻¹, U = 4.104 eV
Fe (atom 12 and its equivalents): n₀ = 6.3125, χ₀ = -0.1235 eV⁻¹, χ = -0.0822 eV⁻¹, U = 4.058 eV
Fe (atom 13 and its equivalents): n₀ = 6.3119, χ₀ = -0.1236 eV⁻¹, χ = -0.0825 eV⁻¹, U = 4.034 eV
Fe (atom 14 and its equivalents): n₀ = 6.3109, χ₀ = -0.1511 eV⁻¹, χ = -0.0913 eV⁻¹, U = 4.330 eV
Fe (atom 15 and its equivalents): n₀ = 6.3045, χ₀ = -0.1174 eV⁻¹, χ = -0.0806 eV⁻¹, U = 3.893 eV
